# A shear to the peak of the stress for S4: Sr2HSN

Its self-consistent runs. A gap that is reported also takes in k-points off these meshes
| Program | Functional | Cutoff (eV) | Cell | Å³/atom | k-points | Energy (eV) | Band edges on its mesh (eV) | Pressure (GPa) | Largest force (eV/Å) |
| --- | --- | --- | --- | --- | --- | --- | --- | --- | --- |
| Our DFT code | r2scan+rvv10 | 500 | Sr4N2H2S2 | 19.283 | 30 | −16840.87413 | 6.2535 9.1293 | −0.209 | 0.0005 |
| Our DFT code | r2scan+rvv10 | 500 | Sr4N2H2S2 | 19.476 | 30 | −16840.86430 | 6.1455 9.0333 | −0.784 | 0.0011 |
| Our DFT code | r2scan+rvv10 | 500 | Sr4N2H2S2 | 19.476 | 30 | −16840.86884 | 6.1717 9.0340 | −0.754 | 0.0010 |
| Our DFT code | r2scan+rvv10 | 500 | Sr4N2H2S2 | 19.476 | 30 | −16840.86342 | 6.1528 9.0597 | −0.683 | 0.0012 |
| Our DFT code | r2scan+rvv10 | 500 | Sr4N2H2S2 | 19.199 | 30 | −16840.87579 | 6.3068 9.1581 | 0.015 | 0.0018 |
| Our DFT code | r2scan+rvv10 | 500 | Sr4N2H2S2 | 19.205 | 30 | −16840.87580 | 6.3037 9.1560 | −0.002 | 0.0020 |
| Our DFT code | r2scan+rvv10 | 500 | Sr4N2H2S2 | 19.204 | 30 | −16840.87580 | 6.3039 9.1562 | 0.001 | 0.0009 |
| Our DFT code | r2scan+rvv10 | 500 | Sr4N2H2S2 | 18.965 | 30 | −16840.83038 | 6.4613 9.2419 | 0.658 | 0.0021 |
| Our DFT code | r2scan+rvv10 | 500 | Sr4N2H2S2 | 19.131 | 30 | −16840.84285 | 6.3508 9.1811 | 0.173 | 0.0020 |
| Our DFT code | r2scan+rvv10 | 500 | Sr4N2H2S2 | 19.190 | 30 | −16840.84435 | 6.3206 9.1634 | 0.023 | 0.0009 |
| Our DFT code | r2scan+rvv10 | 500 | Sr4N2H2S2 | 19.201 | 30 | −16840.84438 | 6.3161 9.1607 | −0.002 | 0.0009 |
| Our DFT code | r2scan+rvv10 | 500 | Sr4N2H2S2 | 19.197 | 30 | −16840.74468 | 6.3341 9.1732 | −0.035 | 0.0006 |
| Our DFT code | r2scan+rvv10 | 500 | Sr4N2H2S2 | 19.190 | 30 | −16840.74461 | 6.3437 9.1775 | −0.010 | 0.0002 |
| Our DFT code | r2scan+rvv10 | 500 | Sr4N2H2S2 | 19.177 | 30 | −16840.58297 | 6.3693 9.2034 | −0.066 | 0.0009 |
| Our DFT code | r2scan+rvv10 | 500 | Sr4N2H2S2 | 19.155 | 30 | −16840.58180 | 6.3891 9.2152 | −0.007 | 0.0024 |
| Our DFT code | r2scan+rvv10 | 500 | Sr4N2H2S2 | 19.118 | 30 | −16840.36678 | 6.4375 9.2673 | −0.070 | 0.0043 |
| Our DFT code | r2scan+rvv10 | 500 | Sr4N2H2S2 | 19.093 | 30 | −16840.36471 | 6.4591 9.2809 | 0.000 | 0.0097 |
| Our DFT code | r2scan+rvv10 | 500 | Sr4N2H2S2 | 19.027 | 30 | −16840.11344 | 6.5460 9.3749 | −0.069 | 0.0102 |
| Our DFT code | r2scan+rvv10 | 500 | Sr4N2H2S2 | 19.003 | 30 | −16840.11100 | 6.5653 9.3912 | 0.002 | 0.0055 |
| Our DFT code | r2scan+rvv10 | 500 | Sr4N2H2S2 | 18.908 | 30 | −16839.85156 | 6.6866 9.5371 | −0.065 | 0.0099 |
| Our DFT code | r2scan+rvv10 | 500 | Sr4N2H2S2 | 18.887 | 30 | −16839.84899 | 6.7033 9.5557 | 0.003 | 0.0095 |
| Our DFT code | r2scan+rvv10 | 500 | Sr4N2H2S2 | 19.049 | 30 | −16840.24066 | 6.5057 9.3316 | 0.009 | 0.0049 |
| Our DFT code | r2scan+rvv10 | 500 | Sr4N2H2S2 | 18.946 | 30 | −16839.97844 | 6.6385 9.4653 | 0.006 | 0.0083 |
